# More states and competing phases in DFT: YbVPSe2NO13

DFT here is VASP in r²SCAN+rVV10.

S2, as DFT relaxed it:
P1; a 5.075, b 7.025, c 14.884, α 85.3, β 87.7, γ 77.9
Yb 0.289 0.384 0.973
Yb 0.787 0.368 0.475
V 0.246 0.874 0.766
V 0.726 0.875 0.264
P 0.875 0.273 0.827
P 0.333 0.266 0.329
Se 0.380 0.030 0.565
Se 0.489 0.457 0.692
Se 0.844 0.045 0.065
Se 0.019 0.489 0.183
N 0.502 0.732 0.924
N 0.938 0.742 0.429
O 0.390 0.033 0.688
O 0.563 0.525 0.587
O 0.963 0.248 0.040
O 0.023 0.814 0.711
O 0.270 0.710 0.896
O 0.055 0.066 0.837
O 0.602 0.283 0.872
O 0.526 0.656 0.746
O 0.821 0.317 0.721
O 0.672 0.096 0.539
O 0.158 0.238 0.548
O 0.602 0.614 0.986
O 0.604 0.860 0.887
O 0.849 0.047 0.188
O 0.145 0.571 0.087
O 0.028 0.637 0.496
O 0.530 0.794 0.206
O 0.469 0.394 0.378
O 0.499 0.056 0.333
O 0.041 0.277 0.357
O 0.032 0.676 0.249
O 0.329 0.337 0.223
O 0.031 0.416 0.856
O 0.514 0.122 0.051
O 0.730 0.699 0.392
O 0.030 0.878 0.394
Yb has 7 O at 2.17–2.51 Å; V has 5 O at 1.57–2.18 Å, not counting any longer bonds; P has 4 O at 1.50–1.61 Å; Se has 3 O at 1.64–1.84 Å; N has 3 O at 1.22–1.31 Å.

The relaxation of S2 on the coarser k-mesh, printed by the script:
step   energy/eV  volume/Å³  force/(eV/Å)  pressure/GPa  cycles
   1  -407.75913    524.123         0.799         1.058       5
   2   -407.7603    513.694        0.7899         1.474       5
   3  -407.76049    513.694         0.789         1.475       5
   4  -407.76324    524.022        0.7657         1.063      81
   5  -407.79614    517.295        0.4988        -0.187      30
   6  -407.81353    514.847        0.2618        -0.366      38
   7    -407.805    517.553        0.1915        -0.285      38
   8    -407.826    516.176         0.124         0.242      34
   9  -407.82227    517.229        0.1717         0.172      20
  10  -407.82894    517.848        0.0542        -0.163      27
  11  -407.82942    517.369        0.0645        -0.109      24
  12  -407.82904    516.562        0.0441          0.04      29
  13  -407.83072    516.997        0.0345          0.09      26

VASP's OSZICAR for S2, on the final 5×4×2 k-mesh:
       N       E                     dE             d eps       ncg     rms          rms(c)
DAV:   1    -0.407830715011E+03   -0.40783E+03   -0.33350E-04 29660   0.108E-01    0.646E-02
DAV:   2    -0.407830715798E+03   -0.78688E-06   -0.24437E-05 16580   0.472E-02    0.836E-02
DAV:   3    -0.407830716476E+03   -0.67830E-06   -0.41719E-06 11770   0.303E-02    0.857E-02
DAV:   4    -0.407830715893E+03    0.58307E-06   -0.21716E-06 10470   0.382E-02    0.797E-02
DAV:   5    -0.407830713657E+03    0.22362E-05   -0.17169E-06  9920   0.899E-02
   1 F= -.40783071E+03 E0= -.40783071E+03  d E =-.150642E-23  mag=     2.0000

S4, as DFT relaxed it:
P1; a 5.128, b 7.175, c 7.803, α 91.2, β 106.3, γ 104.2
Yb 0.549 0.360 0.072
V 0.805 0.857 0.484
P 0.107 0.256 0.361
Se 0.883 0.023 0.886
Se 0.610 0.461 0.650
N 0.393 0.704 0.166
O 0.079 0.799 0.588
O 0.593 0.541 0.845
O 0.232 0.583 0.042
O 0.759 0.019 0.642
O 0.923 0.390 0.300
O 0.921 0.046 0.340
O 0.339 0.270 0.276
O 0.535 0.646 0.525
O 0.256 0.306 0.574
O 0.792 0.220 0.935
O 0.227 0.103 0.915
O 0.651 0.685 0.227
O 0.331 0.833 0.237
Yb has 7 O at 2.18–2.51 Å; V has 5 O at 1.57–2.17 Å, not counting any longer bonds; P has 4 O at 1.50–1.61 Å; Se has 3 O at 1.65–1.82 Å; N has 3 O at 1.22–1.31 Å.

The relaxation of S4 on the coarser k-mesh, printed by the script:
step   energy/eV  volume/Å³  force/(eV/Å)  pressure/GPa  cycles
   1  -203.82834    264.022        0.7906         0.978      69
   2  -203.83108    258.771        0.7907         1.862      42
   3  -203.85376     260.09        0.2876        -0.363      40
   4  -203.85922    258.997        0.3154        -0.372      28
   5  -203.86379    258.564        0.1099         0.123      32
   6  -203.86028    257.496        0.1796         0.544      37
   7  -203.86543    257.776        0.0808         0.127      28
   8  -203.86388    257.456        0.0713         0.166      24
   9  -203.86633    257.417        0.0373         0.352      19
  10  -203.86419    257.947          0.06         0.111      22
  11  -203.86743    257.858        0.0575         0.531      16
  12  -203.82331    262.711        0.2545         -1.43      40
  13  -203.86673     258.76        0.0449         0.207      36
  14  -203.86783    258.936        0.0184          0.04      23
  15  -203.86672    257.925        0.0368         0.016      27
  16  -203.86704    257.703        0.0404         0.376      18
  17  -203.86742    258.258        0.0356         0.133      24
  18  -203.86735    257.835        0.0102         0.228      23
  19  -203.86728    257.835        0.0073         0.108       5
  20  -203.86308    263.015        0.0527        -1.234      42
  21  -203.86748    260.157        0.0242        -0.048      26
  22  -203.85261    266.631        0.0934        -0.277      35
  23  -203.82186    273.254        0.1736         -1.04      42
  24  -203.84859    268.463        0.0619        -0.389      33
  25  -203.84915    268.392        0.0355        -0.593      22
  26  -203.85236    267.493        0.0585        -0.532      19
  27  -203.85542    266.662        0.0591        -0.441      17
  28  -203.86092    264.307        0.0728        -0.403      44
  29  -203.86544    262.143        0.0375        -0.125      37
  30  -203.86099    264.489          0.07         -0.49      32
  31  -203.86372    263.566        0.0188        -0.261      29
  32  -203.86213    264.359        0.0215        -0.199      23
  33  -203.81746    272.541        0.2295        -0.876      30
  34  -203.85705    266.173        0.0237        -0.619      30
  35  -203.85979     265.35        0.0262        -0.369      16
  36  -203.85948    265.313        0.0169        -0.298      22
  37  -203.85782    265.771        0.0165        -0.461      24
  38  -203.85786     265.93        0.0287        -0.002      19
  39  -203.82981     267.91        0.2301        -0.247      23
  40  -203.84327    267.284        0.1229        -0.097     150
  41  -203.84922    267.068        0.0561        -0.478      28
  42  -203.85437    266.624        0.0275        -0.437      30
  43  -203.85567    266.437        0.0123        -0.495      27
  44  -203.85721     265.24         0.093        -0.684      31
  45  -203.85824    265.706        0.0375        -0.736      32
  46  -203.85811    265.775        0.0159        -0.467      27
  47  -203.85812    265.842          0.01        -0.402      22

VASP's OSZICAR for S4, on the final 5×4×3 k-mesh:
DAV:  21    -0.202497807262E+03    0.35991E+00   -0.24995E-02 20328   0.757E+00    0.832E+01
DAV:  22    -0.201925642490E+03    0.57216E+00   -0.48417E-02 20310   0.102E+01    0.101E+02
DAV:  23    -0.201654951396E+03    0.27069E+00   -0.29969E-02 22263   0.566E+00    0.108E+02
DAV:  24    -0.201848467822E+03   -0.19352E+00   -0.15181E-02 21525   0.381E+00    0.103E+02
DAV:  25    -0.202121137059E+03   -0.27267E+00   -0.87193E-03 19977   0.610E+00    0.948E+01
DAV:  26    -0.202588034259E+03   -0.46690E+00   -0.22002E-02 19356   0.112E+01    0.792E+01
DAV:  27    -0.203381161700E+03   -0.79313E+00   -0.14833E-01 19032   0.286E+01    0.443E+01
DAV:  28    -0.203645698320E+03   -0.26454E+00   -0.16837E-01 22650   0.173E+01    0.259E+01
DAV:  29    -0.203653557568E+03   -0.78592E-02   -0.56851E-02 22956   0.604E+00    0.248E+01
DAV:  30    -0.203661011939E+03   -0.74544E-02   -0.86398E-03 21948   0.159E+00    0.243E+01
DAV:  31    -0.203762646741E+03   -0.10163E+00   -0.34257E-02 18294   0.983E+00    0.126E+01
DAV:  32    -0.203764102197E+03   -0.14555E-02   -0.59670E-03 21444   0.470E+00    0.123E+01
DAV:  33    -0.203794540148E+03   -0.30438E-01   -0.22949E-02 19113   0.720E+00    0.720E+00
DAV:  34    -0.203803503432E+03   -0.89633E-02   -0.10053E-02 22578   0.451E+00    0.457E+00
DAV:  35    -0.203804467375E+03   -0.96394E-03   -0.41229E-03 22866   0.151E+00    0.391E+00
DAV:  36    -0.203804519999E+03   -0.52624E-04   -0.16506E-03 20850   0.173E-01    0.405E+00
DAV:  37    -0.203804350044E+03    0.16996E-03   -0.19425E-04 18714   0.228E-01    0.418E+00
DAV:  38    -0.203802484660E+03    0.18654E-02   -0.20735E-03 15504   0.272E+00    0.511E+00
DAV:  39    -0.203802516134E+03   -0.31474E-04   -0.15636E-04 20190   0.253E-01    0.514E+00
DAV:  40    -0.203802786946E+03   -0.27081E-03   -0.36033E-05 14244   0.223E-01    0.501E+00
DAV:  41    -0.203801738827E+03    0.10481E-02   -0.81155E-05 14097   0.456E-01    0.545E+00
DAV:  42    -0.203800761376E+03    0.97745E-03   -0.78855E-05 15225   0.470E-01    0.575E+00
DAV:  43    -0.203800910515E+03   -0.14914E-03   -0.17530E-05 10503   0.778E-02    0.569E+00
DAV:  44    -0.203800667214E+03    0.24330E-03   -0.15505E-04 14496   0.106E+00    0.578E+00
DAV:  45    -0.203803760846E+03   -0.30936E-02   -0.19303E-02 18393   0.104E+01    0.564E+00
DAV:  46    -0.203803778442E+03   -0.17597E-04   -0.63481E-03 20679   0.419E+00    0.648E+00
DAV:  47    -0.203804781345E+03   -0.10029E-02   -0.12570E-03 21354   0.633E-01    0.666E+00
DAV:  48    -0.203804247741E+03    0.53360E-03   -0.15248E-03 20607   0.207E+00    0.761E+00
DAV:  49    -0.203802347469E+03    0.19003E-02   -0.98152E-04 22092   0.121E+00    0.832E+00
DAV:  50    -0.203802574064E+03   -0.22660E-03   -0.15851E-04 18789   0.416E-01    0.842E+00
DAV:  51    -0.203802087956E+03    0.48611E-03   -0.81318E-05 16746   0.390E-01    0.862E+00
DAV:  52    -0.203805306600E+03   -0.32186E-02   -0.73035E-03 19158   0.537E+00    0.742E+00
DAV:  53    -0.203805774572E+03   -0.46797E-03   -0.90629E-04 21579   0.637E-01    0.631E+00
DAV:  54    -0.203805734931E+03    0.39641E-04   -0.12548E-04 16962   0.479E-01    0.609E+00
DAV:  55    -0.203805660605E+03    0.74326E-04   -0.98321E-05 14118   0.546E-01    0.574E+00
DAV:  56    -0.203805578403E+03    0.82202E-04   -0.11462E-03 19068   0.250E+00    0.353E+00
DAV:  57    -0.203805702330E+03   -0.12393E-03   -0.15063E-03 19455   0.333E+00    0.278E+00
DAV:  58    -0.203805851558E+03   -0.14923E-03   -0.80025E-04 21228   0.345E-01    0.275E+00
DAV:  59    -0.203805876671E+03   -0.25114E-04   -0.17424E-04 16719   0.352E-01    0.297E+00
DAV:  60    -0.203805799505E+03    0.77167E-04   -0.10895E-03 16656   0.102E+00    0.412E+00
DAV:  61    -0.203805320949E+03    0.47856E-03   -0.17910E-03 19068   0.213E+00    0.670E+00
DAV:  62    -0.203803625047E+03    0.16959E-02   -0.21640E-03 19410   0.384E+00    0.107E+01
DAV:  63    -0.203803032304E+03    0.59274E-03   -0.20358E-03 22740   0.129E+00    0.120E+01
DAV:  64    -0.203802728611E+03    0.30369E-03   -0.81075E-04 21741   0.875E-01    0.127E+01
DAV:  65    -0.203803093804E+03   -0.36519E-03   -0.70001E-04 19248   0.133E+00    0.127E+01
DAV:  66    -0.203803203046E+03   -0.10924E-03   -0.17522E-04 19239   0.394E-01    0.129E+01
DAV:  67    -0.203804145072E+03   -0.94203E-03   -0.19690E-03 17916   0.292E+00    0.117E+01
DAV:  68    -0.203803839437E+03    0.30563E-03   -0.24051E-03 19266   0.182E+00    0.124E+01
DAV:  69    -0.203804154716E+03   -0.31528E-03   -0.42574E-04 21120   0.122E+00    0.114E+01
DAV:  70    -0.203804745862E+03   -0.59115E-03   -0.11384E-03 21318   0.146E+00    0.850E+00
DAV:  71    -0.203804981002E+03   -0.23514E-03   -0.62792E-04 22614   0.100E+00    0.641E+00
DAV:  72    -0.203805400021E+03   -0.41902E-03   -0.81751E-04 21327   0.190E+00    0.386E+00
DAV:  73    -0.203805890551E+03   -0.49053E-03   -0.19933E-03 22785   0.163E+00    0.142E+00
DAV:  74    -0.203806006156E+03   -0.11561E-03   -0.10357E-03 21660   0.315E-01    0.138E+00
DAV:  75    -0.203806040095E+03   -0.33939E-04   -0.22967E-04 17268   0.473E-01    0.143E+00
DAV:  76    -0.203806072125E+03   -0.32030E-04   -0.33501E-04 14055   0.933E-01    0.217E+00
DAV:  77    -0.203806069809E+03    0.23157E-05   -0.84714E-04 19680   0.155E+00    0.128E+00
DAV:  78    -0.203806093251E+03   -0.23441E-04   -0.13669E-04 19347   0.951E-02    0.122E+00
DAV:  79    -0.203806096418E+03   -0.31672E-05   -0.57520E-06  8835   0.323E-02
   1 F= -.20380610E+03 E0= -.20380610E+03  d E =-.998788E-19  mag=     1.0000

S6, as DFT relaxed it:
P1; a 4.688, b 8.264, c 13.587, α 80.3, β 83.0, γ 75.6
Yb 0.505 0.886 0.163
Yb 0.027 0.882 0.663
V 0.929 0.324 0.431
V 0.428 0.329 0.926
P 0.526 0.140 0.332
P 0.025 0.135 0.833
Se 0.918 0.282 0.100
Se 0.504 0.791 0.438
Se 0.420 0.271 0.606
Se 0.995 0.787 0.938
N 0.153 0.643 0.177
N 0.580 0.625 0.677
O 0.994 0.545 0.194
O 0.632 0.083 0.230
O 0.092 0.412 0.013
O 0.409 0.793 0.323
O 0.998 0.501 0.393
O 0.038 0.804 0.172
O 0.646 0.286 0.351
O 0.187 0.186 0.341
O 0.427 0.603 0.161
O 0.175 0.104 0.101
O 0.673 0.238 0.023
O 0.632 0.989 0.417
O 0.678 0.842 0.008
O 0.324 0.600 0.687
O 0.146 0.073 0.734
O 0.590 0.402 0.518
O 0.891 0.796 0.823
O 0.495 0.505 0.883
O 0.590 0.784 0.659
O 0.145 0.281 0.851
O 0.687 0.186 0.838
O 0.802 0.514 0.681
O 0.674 0.092 0.605
O 0.171 0.228 0.530
O 0.121 0.987 0.921
O 0.182 0.848 0.505
Yb has 7 O at 2.18–2.56 Å; V has 5 O at 1.57–1.93 Å, not counting any longer bonds; P has 4 O at 1.51–1.58 Å; Se has 3 O at 1.65–1.85 Å; N has 3 O at 1.21–1.30 Å.

The relaxation of S6 on the coarser k-mesh, printed by the script:
step   energy/eV  volume/Å³  force/(eV/Å)  pressure/GPa  cycles
   1   -407.7592    502.838        0.8747         1.205       5
   2  -407.74082    492.843        0.9007         3.401      31
   3  -407.78367    498.385        0.1824         0.038       5
   4  -407.83214    498.385         0.184         0.072       5
   5  -407.80899    508.413        0.2229        -0.555       5
   6  -407.83442    498.563        0.1869        -0.172      31
   7  -407.83836    497.913        0.0744         -0.28      21
   8  -407.83653    496.597        0.1656         0.184      32
   9  -407.84093    497.355        0.0464         0.062      29
  10  -407.84307    498.651        0.0503         0.161      24
  11  -407.84148    500.731        0.0537        -0.056      24
  12  -407.84197    500.737        0.0346        -0.061      25

VASP's OSZICAR for S6, on the final 5×3×2 k-mesh:
       N       E                     dE             d eps       ncg     rms          rms(c)
DAV:   1    -0.407842263378E+03   -0.40784E+03   -0.26967E-04 20660   0.919E-02    0.100E-01
DAV:   2    -0.407842264819E+03   -0.14412E-05   -0.17536E-05 11570   0.567E-02    0.955E-02
DAV:   3    -0.407842265034E+03   -0.21468E-06   -0.39876E-06  8270   0.380E-02    0.882E-02
DAV:   4    -0.407842265879E+03   -0.84469E-06   -0.42231E-06  7580   0.181E-01    0.376E-02
DAV:   5    -0.407842265798E+03    0.81061E-07   -0.24080E-06  7470   0.509E-02
   1 F= -.40784227E+03 E0= -.40784227E+03  d E =-.254447E-55  mag=     2.0000

S7, as DFT relaxed it:
P1; a 4.966, b 7.273, c 14.806, α 86.7, β 89.6, γ 75.0
Yb 0.257 0.419 0.977
Yb 0.750 0.356 0.475
V 0.235 0.880 0.765
V 0.802 0.884 0.257
P 0.847 0.271 0.832
P 0.289 0.239 0.327
Se 0.356 0.037 0.568
Se 0.432 0.467 0.692
Se 0.849 0.090 0.068
Se 0.337 0.541 0.192
N 0.511 0.736 0.923
N 0.887 0.715 0.427
O 0.389 0.023 0.691
O 0.514 0.515 0.587
O 0.118 0.171 0.033
O 0.998 0.834 0.708
O 0.267 0.717 0.898
O 0.047 0.069 0.838
O 0.588 0.279 0.887
O 0.507 0.651 0.746
O 0.759 0.302 0.727
O 0.649 0.096 0.540
O 0.121 0.248 0.562
O 0.633 0.630 0.985
O 0.601 0.856 0.879
O 0.923 0.053 0.189
O 0.155 0.600 0.097
O 0.948 0.624 0.500
O 0.647 0.797 0.184
O 0.423 0.369 0.376
O 0.499 0.047 0.311
O 0.031 0.207 0.372
O 0.153 0.708 0.262
O 0.191 0.344 0.230
O 0.000 0.415 0.856
O 0.593 0.288 0.078
O 0.737 0.655 0.371
O 0.964 0.858 0.404
Yb has 6 or 7 O at 2.17–2.58 Å; V has 4 O at 1.57–1.89 Å; P has 4 O at 1.50–1.60 Å; Se has 3 O at 1.64–1.82 Å; N has 3 O at 1.22–1.31 Å.

The relaxation of S7 on the coarser k-mesh, printed by the script:
step   energy/eV  volume/Å³  force/(eV/Å)  pressure/GPa  cycles
   1  -407.62795    526.331        0.8327         1.095       5
   2  -407.62831     515.86        0.8523         1.787      50
   3  -407.69173    520.308        0.1967         0.157      18
   4  -407.68203    525.763        0.3688        -0.917      33
   5  -407.69819    520.911        0.1098         0.156      20
   6  -407.69157    518.972        0.2328         0.438      33
   7  -407.70925    519.768        0.0887         -0.02       5
   8  -407.70933    519.768        0.0885        -0.045       5
   9   -407.6925    509.431        0.1921           1.5      35
  10   -407.7078    516.283        0.2619         0.117       5
  11  -407.70162    509.791        0.1254         0.227      34
  12  -407.65237    500.315        0.4678         0.727      40
  13  -407.68191    503.358        0.2054         0.907      25
  14  -407.69171    504.186        0.1601         0.564      30
  15  -407.69775    505.001        0.1128         0.424      25
  16  -407.69648    504.339        0.0661         0.772      20
  17  -407.69654    504.336        0.0753         0.673      31
  18  -407.69889    504.616        0.0637         0.527      27
  19   -407.6985    504.238        0.0902         0.566      25
  20   -407.6967    503.851        0.0585         0.676      25
  21  -407.69859    504.184        0.0638         0.553      26
  22  -407.69915    504.237        0.0595         0.529      26
  23  -407.69954    504.043        0.0296         0.788      32
  24  -407.70278    505.131        0.0599         0.575      32
  25   -407.7031    505.016        0.0605         0.507      28
  26  -407.70098    504.338        0.0561         0.485      22
  27  -407.70092    504.182        0.0507          0.64      26
  28  -407.69469    503.044        0.0961          0.47      25
  29  -407.69621    502.849        0.1869         0.501      26
  30  -407.67957    503.687        0.7533         0.151       5
  31  -407.70933    519.768        0.0875        -0.021       5
  32  -407.69257    509.431        0.1789         0.566      44
  33  -407.70759     517.36        0.2667        -0.034       5
  34  -407.71596     515.92        0.0847         0.073       5
  35  -407.71557    514.621        0.1458          0.03      29
  36  -407.71964    515.555        0.0293        -0.032      28

VASP's OSZICAR for S7, on the final 5×4×2 k-mesh:
       N       E                     dE             d eps       ncg     rms          rms(c)
DAV:   1    -0.407719588003E+03   -0.40772E+03   -0.23588E-04 29330   0.101E-01    0.102E-01
DAV:   2    -0.407719589975E+03   -0.19723E-05   -0.20569E-05 14990   0.417E-02    0.769E-02
DAV:   3    -0.407719590516E+03   -0.54090E-06   -0.44571E-06 11810   0.259E-02    0.684E-02
DAV:   4    -0.407719591383E+03   -0.86731E-06   -0.19805E-06 10490   0.320E-02    0.390E-02
DAV:   5    -0.407719592051E+03   -0.66778E-06   -0.29569E-06 10190   0.199E-02
   1 F= -.40771959E+03 E0= -.40771959E+03  d E =-.440846E-50  mag=     2.0000

S9, as DFT relaxed it:
P1; a 4.971, b 10.246, c 10.851, α 106.8, β 96.2, γ 98.8
Yb 0.711 0.137 0.507
Yb 0.041 0.620 0.067
V 0.933 0.834 0.604
V 0.220 0.205 0.010
P 0.375 0.784 0.417
P 0.705 0.283 0.856
Se 0.734 0.138 0.160
Se 0.054 0.581 0.744
Se 0.491 0.841 0.815
Se 0.491 0.497 0.240
N 0.265 0.291 0.514
N 0.600 0.783 0.102
O 0.284 0.892 0.708
O 0.066 0.350 0.530
O 0.092 0.755 0.458
O 0.418 0.658 0.743
O 0.915 0.982 0.583
O 0.455 0.930 0.414
O 0.793 0.880 0.769
O 0.220 0.160 0.495
O 0.705 0.232 0.711
O 0.586 0.742 0.507
O 0.707 0.158 0.314
O 0.907 0.639 0.632
O 0.501 0.351 0.517
O 0.061 0.226 0.174
O 0.416 0.849 0.129
O 0.406 0.250 0.883
O 0.555 0.268 0.133
O 0.792 0.559 0.211
O 0.825 0.436 0.914
O 0.268 0.447 0.099
O 0.534 0.657 0.030
O 0.355 0.678 0.277
O 0.876 0.198 0.922
O 0.030 0.692 0.890
O 0.222 0.044 0.978
O 0.851 0.833 0.144
Yb has 7 or 8 O at 2.15–2.54 Å; V has 5 or 6 O at 1.58–2.09 Å, not counting any longer bonds; P has 4 O at 1.50–1.58 Å; Se has 2 or 3 O at 1.64–1.86 Å; N has 3 O at 1.23–1.28 Å.

The relaxation of S9 on the coarser k-mesh, printed by the script:
step   energy/eV  volume/Å³  force/(eV/Å)  pressure/GPa  cycles
   1  -407.85073    518.445        0.8069         1.236       5
   2  -407.83288    508.134         0.808         1.314      48
   3    -407.916    517.866        0.4776        -0.141       5
   4    -407.916    517.866         0.479        -0.149       5
   5  -407.90359    508.192        0.5002         0.883      41
   6  -407.91647    513.981        0.4118        -0.154       5
   7  -407.94001    511.336         0.142         0.415      46
   8  -407.92881    511.553        0.2387        -0.025      33
   9  -407.93462    509.677        0.1347         0.264      23
  10  -407.94333    510.277        0.1001         0.137      32
  11  -407.94341    510.277        0.0964         0.207       5
  12  -407.93514    520.234         0.128        -0.408      49
  13  -407.91791    515.155         0.617        -0.321      37
  14  -407.95044    514.987        0.1259        -0.158      38
  15  -407.94937    512.666        0.0808         0.293      25
  16  -407.94934    513.202        0.0518        -0.026      25
  17  -407.95051    513.255        0.0619         0.006      33
  18  -407.95253    514.815        0.0455         0.056      28
  19  -407.95201    515.908        0.0243        -0.115      28

VASP's OSZICAR for S9, on the final 5×3×3 k-mesh:
       N       E                     dE             d eps       ncg     rms          rms(c)
DAV:   1    -0.407959849352E+03   -0.40796E+03   -0.46004E-04 31440   0.863E-02    0.193E-01
DAV:   2    -0.407959849094E+03    0.25719E-06   -0.14327E-05 16560   0.309E-02    0.173E-01
DAV:   3    -0.407959849799E+03   -0.70409E-06   -0.34484E-06 14445   0.540E-02    0.108E-01
DAV:   4    -0.407959855458E+03   -0.56598E-05   -0.46923E-06 12045   0.466E-02    0.543E-02
DAV:   5    -0.407959848809E+03    0.66495E-05   -0.40759E-06 11370   0.573E-02
   1 F= -.40795985E+03 E0= -.40795985E+03  d E =-.191545E-59  mag=     2.0000

S12, as DFT relaxed it:
P1; a 4.672, b 6.904, c 8.242, α 75.4, β 76.4, γ 78.2
Yb 0.442 0.345 0.888
V 0.387 0.836 0.330
P 0.041 0.663 0.135
Se 0.766 0.189 0.285
Se 0.279 0.898 0.789
N 0.962 0.358 0.622
O 0.177 0.342 0.508
O 0.072 0.468 0.076
O 0.571 0.002 0.416
O 0.490 0.671 0.806
O 0.210 0.734 0.507
O 0.987 0.358 0.776
O 0.781 0.690 0.282
O 0.331 0.674 0.186
O 0.700 0.368 0.603
O 0.659 0.204 0.104
O 0.124 0.042 0.240
O 0.985 0.848 0.982
O 0.466 0.035 0.855
Yb has 7 O at 2.17–2.51 Å; V has 5 O at 1.57–1.91 Å, not counting any longer bonds; P has 4 O at 1.51–1.58 Å; Se has 3 O at 1.66–1.85 Å; N has 3 O at 1.21–1.30 Å.

The relaxation of S12 on the coarser k-mesh, printed by the script:
step   energy/eV  volume/Å³  force/(eV/Å)  pressure/GPa  cycles
   1   -203.8585    250.325        0.8599         1.256      90
   2  -203.84997    245.349        0.8885         2.058      33
   3  -203.89333    248.349        0.2973        -0.026      36
   4  -203.89107      247.5        0.2338        -0.078      28
   5  -203.90276     248.27        0.1043        -0.014      37
   6  -203.90332    247.443         0.087         0.132      25
   7   -203.9043    247.252        0.0281         0.082      26
   8  -203.90443    247.342        0.0365         0.075      25
   9  -203.90496    247.517        0.0143         0.152      27
  10  -203.90436    248.808        0.0495         0.102      35
  11  -203.90488    248.627        0.0254        -0.142      21
  12  -203.85897    244.314        0.4476          0.33      34
  13  -203.90482     248.13        0.0208         0.049     110
  14  -203.90447     247.96        0.0558        -0.052      23
  15  -203.90497    248.088        0.0215         0.085      22
  16  -203.90408    248.721        0.0645        -0.102      29
  17  -203.86583    248.088        0.2169        -0.026      85
  18  -203.85679    243.155        0.2177         0.738      61
  19  -203.86668    247.233        0.5741        -0.459      22
  20  -203.87524    246.034        0.1148         0.392      49
  21  -203.87838    246.871        0.0565         0.144      28
  22  -203.88003    247.476        0.0536        -0.022      30
  23  -203.88112    247.024        0.0243         0.067      26
  24  -203.88125    246.576        0.0312         0.213      24
  25  -203.88183    247.028        0.0172          0.01      22

VASP's OSZICAR for S12, on the final 5×4×3 k-mesh:
DAV:  93    -0.203869864591E+03   -0.42483E-02   -0.75825E-03 20616   0.494E+00    0.211E+00
DAV:  94    -0.203871747538E+03   -0.18829E-02   -0.44014E-03 21930   0.470E+00    0.237E+00
DAV:  95    -0.203872823940E+03   -0.10764E-02   -0.39655E-03 21858   0.308E+00    0.195E+00
DAV:  96    -0.203872498549E+03    0.32539E-03   -0.24043E-03 22209   0.174E+00    0.197E+00
DAV:  97    -0.203871344894E+03    0.11537E-02   -0.15828E-03 22677   0.143E+00    0.188E+00
DAV:  98    -0.203870979147E+03    0.36575E-03   -0.11791E-03 21966   0.104E+00    0.186E+00
DAV:  99    -0.203872081003E+03   -0.11019E-02   -0.23338E-03 20193   0.156E+00    0.178E+00
DAV: 100    -0.203869905007E+03    0.21760E-02   -0.16431E-03 19131   0.247E+00    0.185E+00
DAV: 101    -0.203869401281E+03    0.50373E-03   -0.82903E-04 21111   0.722E-01    0.195E+00
DAV: 102    -0.203869887285E+03   -0.48600E-03   -0.89679E-04 18807   0.222E+00    0.189E+00
DAV: 103    -0.203869943648E+03   -0.56363E-04   -0.15380E-03 17403   0.189E+00    0.196E+00
DAV: 104    -0.203870632917E+03   -0.68927E-03   -0.62693E-04 18582   0.148E+00    0.202E+00
DAV: 105    -0.203870380529E+03    0.25239E-03   -0.86467E-04 16080   0.204E+00    0.207E+00
DAV: 106    -0.203870422423E+03   -0.41895E-04   -0.25463E-04 21012   0.215E-01    0.215E+00
DAV: 107    -0.203872378330E+03   -0.19559E-02   -0.34542E-03 18096   0.188E+00    0.214E+00
DAV: 108    -0.203870924281E+03    0.14540E-02   -0.87213E-04 18159   0.148E+00    0.214E+00
DAV: 109    -0.203871036058E+03   -0.11178E-03   -0.11987E-03 19464   0.169E+00    0.219E+00
DAV: 110    -0.203871075858E+03   -0.39799E-04   -0.43337E-04 21876   0.818E-01    0.216E+00
DAV: 111    -0.203870884826E+03    0.19103E-03   -0.14303E-04 15720   0.633E-01    0.216E+00
DAV: 112    -0.203866455590E+03    0.44292E-02   -0.11634E-02 18375   0.304E+00    0.197E+00
DAV: 113    -0.203866150946E+03    0.30464E-03   -0.62155E-04 21543   0.109E+00    0.195E+00
DAV: 114    -0.203865935429E+03    0.21552E-03   -0.19053E-04 20985   0.362E-01    0.192E+00
DAV: 115    -0.203865822053E+03    0.11338E-03   -0.98961E-05 15585   0.412E-01    0.193E+00
DAV: 116    -0.203865816614E+03    0.54396E-05   -0.15414E-04 15693   0.101E+00    0.186E+00
DAV: 117    -0.203863797896E+03    0.20187E-02   -0.56004E-03 18285   0.494E+00    0.162E+00
DAV: 118    -0.203863844215E+03   -0.46319E-04   -0.61012E-04 20931   0.758E-01    0.157E+00
DAV: 119    -0.203863708300E+03    0.13591E-03   -0.34785E-04 17640   0.582E-01    0.157E+00
DAV: 120    -0.203863690102E+03    0.18198E-04   -0.77494E-05 15891   0.368E-01    0.157E+00
DAV: 121    -0.203864183030E+03   -0.49293E-03   -0.12043E-04 14019   0.596E-01    0.160E+00
DAV: 122    -0.203863116923E+03    0.10661E-02   -0.24707E-03 18510   0.323E+00    0.152E+00
DAV: 123    -0.203862150147E+03    0.96678E-03   -0.38767E-03 18519   0.412E+00    0.147E+00
DAV: 124    -0.203864295939E+03   -0.21458E-02   -0.18361E-03 20436   0.225E+00    0.140E+00
DAV: 125    -0.203864426974E+03   -0.13104E-03   -0.14927E-03 21696   0.175E+00    0.133E+00
DAV: 126    -0.203864319404E+03    0.10757E-03   -0.13206E-03 21912   0.205E+00    0.119E+00
DAV: 127    -0.203867064157E+03   -0.27448E-02   -0.40905E-03 19833   0.250E+00    0.108E+00
DAV: 128    -0.203867321539E+03   -0.25738E-03   -0.81415E-04 20850   0.162E+00    0.103E+00
DAV: 129    -0.203867280868E+03    0.40671E-04   -0.39149E-04 22695   0.678E-01    0.966E-01
DAV: 130    -0.203867248767E+03    0.32101E-04   -0.15659E-04 19680   0.374E-01    0.941E-01
DAV: 131    -0.203867470757E+03   -0.22199E-03   -0.10345E-04 15375   0.450E-01    0.931E-01
DAV: 132    -0.203866353954E+03    0.11168E-02   -0.19327E-03 16566   0.289E+00    0.889E-01
DAV: 133    -0.203866296885E+03    0.57069E-04   -0.20367E-04 21111   0.296E-01    0.879E-01
DAV: 134    -0.203866318602E+03   -0.21717E-04   -0.59829E-05 14667   0.612E-02    0.898E-01
DAV: 135    -0.203866371346E+03   -0.52744E-04   -0.35356E-06  7998   0.854E-02    0.897E-01
DAV: 136    -0.203865016653E+03    0.13547E-02   -0.80848E-04 14757   0.198E+00    0.961E-01
DAV: 137    -0.203864956917E+03    0.59736E-04   -0.92376E-04 17619   0.125E+00    0.931E-01
DAV: 138    -0.203865321094E+03   -0.36418E-03   -0.19006E-04 20967   0.422E-01    0.913E-01
DAV: 139    -0.203865960926E+03   -0.63983E-03   -0.22186E-04 12903   0.814E-01    0.828E-01
DAV: 140    -0.203868567467E+03   -0.26065E-02   -0.57398E-03 18069   0.410E+00    0.636E-01
DAV: 141    -0.203868918449E+03   -0.35098E-03   -0.58075E-04 21174   0.645E-01    0.613E-01
DAV: 142    -0.203869424945E+03   -0.50650E-03   -0.60307E-04 16614   0.138E+00    0.584E-01
DAV: 143    -0.203870382600E+03   -0.95766E-03   -0.11497E-03 17970   0.190E+00    0.551E-01
DAV: 144    -0.203871142301E+03   -0.75970E-03   -0.37030E-03 18087   0.299E+00    0.614E-01
DAV: 145    -0.203871362898E+03   -0.22060E-03   -0.91018E-04 20490   0.116E+00    0.702E-01
DAV: 146    -0.203871286921E+03    0.75976E-04   -0.38595E-04 21579   0.527E-01    0.782E-01
DAV: 147    -0.203871470759E+03   -0.18384E-03   -0.12861E-04 16197   0.705E-01    0.849E-01
DAV: 148    -0.203871192325E+03    0.27843E-03   -0.21681E-04 15018   0.109E+00    0.860E-01
DAV: 149    -0.203871223112E+03   -0.30787E-04   -0.62987E-05 17907   0.219E-01    0.872E-01
DAV: 150    -0.203871214513E+03    0.85990E-05   -0.10024E-05  8259   0.125E-01    0.871E-01
DAV: 151    -0.203871213087E+03    0.14254E-05   -0.19246E-05  8994   0.298E-01
   1 F= -.20387121E+03 E0= -.20387121E+03  d E =-.226486E-55  mag=     1.0006

S13, as DFT relaxed it:
P1; a 4.672, b 9.668, c 16.779, α 96.6, β 92.5, γ 95.8
Yb 0.486 0.812 0.072
Yb 0.157 0.481 0.406
Yb 0.819 0.148 0.741
V 0.603 0.267 0.062
V 0.269 0.936 0.392
V 0.934 0.602 0.727
P 0.054 0.206 0.936
P 0.717 0.871 0.266
P 0.385 0.540 0.600
Se 0.447 0.453 0.827
Se 0.501 0.567 0.224
Se 0.118 0.115 0.162
Se 0.172 0.236 0.557
Se 0.781 0.786 0.493
Se 0.850 0.901 0.892
N 0.015 0.630 0.992
N 0.547 0.299 0.327
N 0.342 0.968 0.662
O 0.827 0.543 0.963
O 0.091 0.235 0.850
O 0.671 0.599 0.810
O 0.370 0.645 0.149
O 0.773 0.412 0.094
O 0.963 0.734 0.044
O 0.270 0.294 0.996
O 0.745 0.228 0.958
O 0.276 0.629 0.976
O 0.588 0.331 0.768
O 0.146 0.472 0.762
O 0.751 0.712 0.276
O 0.594 0.896 0.958
O 0.278 0.277 0.326
O 0.762 0.896 0.180
O 0.344 0.262 0.147
O 0.030 0.317 0.485
O 0.440 0.081 0.423
O 0.653 0.415 0.371
O 0.935 0.958 0.326
O 0.410 0.899 0.287
O 0.699 0.224 0.291
O 0.259 0.995 0.102
O 0.818 0.138 0.097
O 0.428 0.382 0.608
O 0.238 0.562 0.289
O 0.149 0.885 0.631
O 0.424 0.567 0.514
O 0.009 0.932 0.476
O 0.713 0.979 0.818
O 0.106 0.747 0.758
O 0.297 0.071 0.715
O 0.602 0.629 0.660
O 0.077 0.564 0.622
O 0.602 0.964 0.645
O 0.923 0.663 0.435
O 0.482 0.806 0.427
O 0.101 0.048 0.943
O 0.922 0.228 0.625
Yb has 7 O at 2.18–2.54 Å; V has 5 O at 1.57–1.93 Å, not counting any longer bonds; P has 4 O at 1.51–1.58 Å; Se has 3 O at 1.65–1.86 Å; N has 3 O at 1.20–1.30 Å.

The relaxation of S13 on the coarser k-mesh, printed by the script:
step   energy/eV  volume/Å³  force/(eV/Å)  pressure/GPa  cycles
   1  -611.58963    754.668        0.8645         1.223       5
   2  -611.57796    741.112        0.8885         1.601      37
   3  -611.69203    751.698         0.309        -0.216       5
   4  -611.68528    748.797        0.2989        -0.391      21
   5  -611.70429    748.057        0.1284         0.151      32
   6  -611.70816    751.956        0.1473        -0.503      25
   7  -611.70751    751.956        0.1394        -0.186       5
   8  -611.68796    737.452        0.1488         0.442       5
   9  -611.70478    746.203        0.5667        -0.264      30
  10  -611.71241    742.988         0.264         0.283      29
  11  -611.71986    747.028        0.0629        -0.031      30
  12  -611.71862    747.919        0.1109         0.399      23
  13  -611.71768     750.47        0.0727        -0.021      28
  14  -611.71914    750.515        0.0424        -0.132      25
  15  -611.71569    745.514        0.1208         0.207      23
  16  -611.72099    747.958        0.0307         0.057      35

VASP's OSZICAR for S13, on the final 5×3×2 k-mesh:
       N       E                     dE             d eps       ncg     rms          rms(c)
DAV:   1    -0.611721720518E+03   -0.61172E+03   -0.45684E-04 29220   0.959E-02    0.114E-01
DAV:   2    -0.611721722723E+03   -0.22048E-05   -0.30616E-05 16560   0.617E-02    0.985E-02
DAV:   3    -0.611721722445E+03    0.27758E-06   -0.40937E-06 14850   0.425E-02    0.879E-02
DAV:   4    -0.611721720369E+03    0.20765E-05   -0.56816E-06 12660   0.201E-01    0.360E-02
DAV:   5    -0.611721720304E+03    0.64909E-07   -0.45897E-06 11520   0.238E-02
   1 F= -.61172172E+03 E0= -.61172172E+03  d E =-.161243E-43  mag=     3.0000

S14, as DFT relaxed it:
P1; a 4.959, b 10.456, c 10.855, α 70.9, β 86.3, γ 77.9
Yb 0.590 0.878 0.499
Yb 0.542 0.404 0.052
V 0.752 0.177 0.592
V 0.045 0.813 0.008
P 0.260 0.230 0.405
P 0.602 0.745 0.850
Se 0.504 0.872 0.161
Se 0.784 0.423 0.737
Se 0.238 0.152 0.808
Se 0.009 0.520 0.229
N 0.150 0.723 0.522
N 0.117 0.246 0.084
O 0.564 0.124 0.759
O 0.390 0.660 0.543
O 0.429 0.267 0.499
O 0.155 0.335 0.753
O 0.760 0.033 0.567
O 0.363 0.087 0.397
O 0.078 0.114 0.694
O 0.101 0.855 0.486
O 0.542 0.800 0.706
O 0.957 0.259 0.444
O 0.589 0.840 0.315
O 0.698 0.365 0.623
O 0.948 0.666 0.536
O 0.240 0.788 0.174
O 0.356 0.178 0.105
O 0.882 0.775 0.876
O 0.771 0.745 0.126
O 0.750 0.462 0.195
O 0.602 0.593 0.906
O 0.188 0.574 0.090
O 0.083 0.372 0.014
O 0.278 0.340 0.266
O 0.375 0.827 0.919
O 0.660 0.331 0.878
O 0.915 0.971 0.982
O 0.910 0.198 0.131
Yb has 7 O at 2.14–2.56 Å; V has 5 or 6 O at 1.58–2.06 Å, not counting any longer bonds; P has 4 O at 1.50–1.58 Å; Se has 2 or 3 O at 1.64–1.87 Å; N has 3 O at 1.23–1.29 Å.

The relaxation of S14 on the coarser k-mesh, printed by the script:
step   energy/eV  volume/Å³  force/(eV/Å)  pressure/GPa  cycles
   1  -407.80434    525.185        0.7959         1.258       5
   2   -407.7906    514.745         0.817          2.17      79
   3  -407.80433    525.185        0.7962         1.254       5
   4  -407.79041    514.745        0.8141         2.092      39
   5  -407.85263    522.825        0.6106         0.184      38
   6  -407.88669    521.944        0.3535        -0.622      42
   7  -407.82626    514.774        0.3565         0.166      37
   8  -407.88017    518.589        0.2753         0.249      34
   9  -407.89561    518.311        0.1139         0.174      27
  10  -407.90299     518.58        0.0946         0.165      26
  11  -407.90717     519.76        0.0595         0.194      27
  12  -407.90724    521.079        0.0597         0.041      27
  13  -407.90733    520.335        0.0422         0.044      18
  14   -407.9072    519.853        0.0507         0.151      19
  15  -407.90773    520.164        0.0396         0.107      25

VASP's OSZICAR for S14, on the final 5×3×3 k-mesh:
       N       E                     dE             d eps       ncg     rms          rms(c)
DAV:   1    -0.407914509062E+03   -0.40791E+03   -0.22898E-04 31620   0.805E-02    0.660E-02
DAV:   2    -0.407914509896E+03   -0.83345E-06   -0.99752E-06 15495   0.301E-02    0.609E-02
DAV:   3    -0.407914510000E+03   -0.10373E-06   -0.17735E-06 13065   0.339E-02    0.494E-02
DAV:   4    -0.407914510432E+03   -0.43252E-06   -0.11491E-06 11175   0.913E-02    0.216E-02
DAV:   5    -0.407914510355E+03    0.77307E-07   -0.92863E-07 10380   0.309E-02
   1 F= -.40791451E+03 E0= -.40791451E+03  d E =-.955810E-55  mag=     2.0000

S22, as DFT relaxed it:
P1; a 6.139, b 6.827, c 6.945, α 75.2, β 72.2, γ 84.0
Yb 0.146 0.137 0.488
V 0.868 0.628 0.629
P 0.598 0.790 0.281
Se 0.068 0.762 0.983
Se 0.545 0.435 0.084
N 0.666 0.209 0.536
O 0.467 0.671 0.187
O 0.447 0.957 0.354
O 0.719 0.136 0.700
O 0.993 0.844 0.506
O 0.175 0.956 0.793
O 0.564 0.557 0.833
O 0.282 0.350 0.165
O 0.692 0.638 0.440
O 0.041 0.442 0.567
O 0.806 0.899 0.098
O 0.944 0.613 0.887
O 0.825 0.231 0.365
O 0.468 0.265 0.535
Yb has 8 O at 2.20–2.59 Å; V has 5 O at 1.63–1.99 Å, not counting any longer bonds; P has 4 O at 1.48–1.59 Å; Se has 3 O at 1.64–1.89 Å; N has 3 O at 1.24–1.27 Å.

The relaxation of S22 on the coarser k-mesh, printed by the script:
step   energy/eV  volume/Å³  force/(eV/Å)  pressure/GPa  cycles
   1  -203.84046    269.186         0.757         1.127      74
   2  -203.83542    263.826        0.7289         2.057      33
   3  -203.87857    267.086        0.1429        -0.047       5
   4  -203.86912    266.219        0.2455        -0.098      42
   5  -203.88624    266.257        0.0598         0.311      34
   6  -203.88606    266.321        0.0565         0.164      22
   7  -203.88668     266.13        0.0134         0.114      23
   8  -203.88611     266.13        0.0157          0.26      56
   9   -203.8771    271.471        0.1043        -0.609      83
  10   -203.8871    267.911        0.0329        -0.117      34
  11  -203.88744    267.853        0.0151        -0.046      23

VASP's OSZICAR for S22, on the final 4×4×4 k-mesh:
       N       E                     dE             d eps       ncg     rms          rms(c)
DAV:   1     0.191865900036E+04    0.19187E+04   -0.69335E+04 24190   0.548E+03
DAV:   2     0.150009881523E+03   -0.17686E+04   -0.15711E+04 26060   0.151E+03
DAV:   3    -0.226993081388E+03   -0.37700E+03   -0.35743E+03 26340   0.422E+02
DAV:   4    -0.269885133675E+03   -0.42892E+02   -0.42033E+02 23310   0.124E+02
DAV:   5    -0.275165902014E+03   -0.52808E+01   -0.51773E+01 25910   0.412E+01
DAV:   6    -0.277470526203E+03   -0.23046E+01   -0.22802E+01 27130   0.191E+01    0.749E+01
DAV:   7    -0.207801082897E+03    0.69669E+02   -0.25796E+01 24480   0.742E+01    0.101E+02
DAV:   8    -0.210228301102E+03   -0.24272E+01   -0.57588E+00 26280   0.196E+01    0.585E+01
DAV:   9    -0.204323658880E+03    0.59046E+01   -0.16530E+01 25920   0.820E+01    0.540E+01
DAV:  10    -0.208802081724E+03   -0.44784E+01   -0.15027E+01 25800   0.105E+02    0.422E+01
DAV:  11    -0.206597501757E+03    0.22046E+01   -0.52841E+00 26465   0.475E+01    0.294E+01
DAV:  12    -0.204764987688E+03    0.18325E+01   -0.26274E+00 25680   0.238E+01    0.141E+01
DAV:  13    -0.204261137827E+03    0.50385E+00   -0.67354E-01 26670   0.134E+01    0.112E+01
DAV:  14    -0.204129072416E+03    0.13207E+00   -0.14347E-01 26750   0.114E+01    0.910E+00
DAV:  15    -0.203999028476E+03    0.13004E+00   -0.86168E-02 24970   0.195E+01    0.667E+00
DAV:  16    -0.203825353184E+03    0.17368E+00   -0.19268E-01 24800   0.297E+01    0.368E+00
DAV:  17    -0.203886329240E+03   -0.60976E-01   -0.23524E-01 27305   0.983E+00    0.504E+00
DAV:  18    -0.203882148913E+03    0.41803E-02   -0.21860E-02 26800   0.151E+00    0.493E+00
DAV:  19    -0.203878504739E+03    0.36442E-02   -0.10676E-02 26755   0.357E+00    0.438E+00
DAV:  20    -0.203881403163E+03   -0.28984E-02   -0.25104E-03 25630   0.175E+00    0.418E+00
DAV:  21    -0.203887323828E+03   -0.59207E-02   -0.47928E-02 22400   0.847E+00    0.303E+00
DAV:  22    -0.203890757880E+03   -0.34341E-02   -0.85263E-02 23815   0.116E+01    0.232E+00
DAV:  23    -0.203890571782E+03    0.18610E-03   -0.10425E-02 26125   0.189E+00    0.191E+00
DAV:  24    -0.203890956336E+03   -0.38455E-03   -0.38515E-03 26565   0.204E+00    0.205E+00
DAV:  25    -0.203891234527E+03   -0.27819E-03   -0.73233E-04 26895   0.527E-01    0.216E+00
DAV:  26    -0.203888970493E+03    0.22640E-02   -0.12888E-03 24860   0.140E+00    0.233E+00
DAV:  27    -0.203886814569E+03    0.21559E-02   -0.64855E-03 23415   0.330E+00    0.251E+00
DAV:  28    -0.203886721531E+03    0.93038E-04   -0.25286E-03 26045   0.110E+00    0.235E+00
DAV:  29    -0.203886896952E+03   -0.17542E-03   -0.76312E-04 25690   0.835E-01    0.229E+00
DAV:  30    -0.203887027871E+03   -0.13092E-03   -0.27084E-04 20915   0.815E-01    0.234E+00
DAV:  31    -0.203887088576E+03   -0.60705E-04   -0.42236E-04 22035   0.838E-01    0.254E+00
DAV:  32    -0.203887160515E+03   -0.71939E-04   -0.15877E-04 22620   0.298E-01    0.273E+00
DAV:  33    -0.203887168470E+03   -0.79550E-05   -0.73655E-05 19160   0.376E-02    0.273E+00
DAV:  34    -0.203887167646E+03    0.82387E-06   -0.37209E-06  9290   0.288E-02
   1 F= -.20388717E+03 E0= -.20388717E+03  d E =-.260769E-65  mag=     1.0000

S23, as DFT relaxed it:
P1; a 4.546, b 6.924, c 8.214, α 88.3, β 78.7, γ 76.7
Yb 0.527 0.382 0.925
V 0.337 0.821 0.326
P 0.932 0.629 0.135
Se 0.715 0.172 0.329
Se 0.741 0.858 0.831
N 0.136 0.347 0.623
O 0.322 0.420 0.682
O 0.988 0.460 0.010
O 0.548 0.981 0.412
O 0.541 0.689 0.817
O 0.132 0.767 0.489
O 0.942 0.268 0.718
O 0.713 0.610 0.299
O 0.253 0.641 0.160
O 0.146 0.348 0.473
O 0.583 0.225 0.156
O 0.086 0.023 0.242
O 0.759 0.827 0.064
O 0.485 0.072 0.857
Yb has 8 O at 2.19–2.60 Å; V has 5 O at 1.56–2.02 Å, not counting any longer bonds; P has 4 O at 1.53–1.57 Å; Se has 3 O at 1.65–1.93 Å; N has 3 O at 1.23–1.27 Å.

The relaxation of S23 on the coarser k-mesh, printed by the script:
step   energy/eV  volume/Å³  force/(eV/Å)  pressure/GPa  cycles
   1  -203.86184    247.571        0.8464         1.318     111
   2  -203.85304    242.646        0.8283         1.853      65
   3  -203.89912    247.679        0.1117        -0.365     151
   4  -203.89098      242.1        0.2644        -0.127      34
   5  -203.90024    243.496        0.1132         0.145      31
   6  -203.90215    246.724        0.2027         0.068      31
   7  -203.90781    245.225        0.0374         0.243      22
   8  -203.90742    245.453        0.0957        -0.301      35
   9  -203.90864    244.894        0.0369         0.032      18
  10  -203.90935    245.532        0.0167             0      29
  11  -203.90936    245.532        0.0132        -0.027       5
  12  -203.89794    250.471        0.0995        -0.903      30
  13   -203.9095     246.36        0.0177        -0.003      33
  14  -203.88991     252.35        0.0645        -0.733       5
  15  -203.90879    247.352        0.0147        -0.292      32
  16  -203.90937    246.762        0.0079        -0.112      23

VASP's OSZICAR for S23, on the final 5×4×3 k-mesh:
DAV:  13    -0.203294413711E+03    0.22654E+00   -0.41834E-01 22389   0.123E+01    0.491E+01
DAV:  14    -0.202981770824E+03    0.31264E+00   -0.32532E-01 22389   0.156E+01    0.553E+01
DAV:  15    -0.202669367933E+03    0.31240E+00   -0.13859E-01 22497   0.105E+01    0.717E+01
DAV:  16    -0.201934247687E+03    0.73512E+00   -0.67491E-02 21849   0.121E+01    0.925E+01
DAV:  17    -0.201562345908E+03    0.37190E+00   -0.35915E-02 22659   0.665E+00    0.103E+02
DAV:  18    -0.201794723357E+03   -0.23238E+00   -0.21037E-02 21876   0.415E+00    0.960E+01
DAV:  19    -0.201768238583E+03    0.26485E-01   -0.54291E-03 22803   0.825E-01    0.970E+01
DAV:  20    -0.201912988442E+03   -0.14475E+00   -0.16385E-03 20175   0.237E+00    0.926E+01
DAV:  21    -0.201047146826E+03    0.86584E+00   -0.27092E-02 19113   0.148E+01    0.116E+02
DAV:  22    -0.200894521855E+03    0.15262E+00   -0.14551E-02 21894   0.253E+00    0.120E+02
DAV:  23    -0.201236998988E+03   -0.34248E+00   -0.73275E-03 20934   0.478E+00    0.111E+02
DAV:  24    -0.201282273912E+03   -0.45275E-01   -0.14465E-03 20958   0.662E-01    0.110E+02
DAV:  25    -0.201300590862E+03   -0.18317E-01   -0.40338E-04 22533   0.468E-01    0.109E+02
DAV:  26    -0.202121984527E+03   -0.82139E+00   -0.27755E-02 17340   0.134E+01    0.914E+01
DAV:  27    -0.202959383810E+03   -0.83740E+00   -0.89670E-02 18807   0.212E+01    0.668E+01
DAV:  28    -0.203744751400E+03   -0.78537E+00   -0.50245E-01 20169   0.345E+01    0.212E+01
DAV:  29    -0.203805485017E+03   -0.60734E-01   -0.13106E-01 21768   0.686E+00    0.154E+01
DAV:  30    -0.203820111091E+03   -0.14626E-01   -0.25028E-02 22929   0.221E+00    0.141E+01
DAV:  31    -0.203825927522E+03   -0.58164E-02   -0.48677E-03 22803   0.123E+00    0.134E+01
DAV:  32    -0.203801802761E+03    0.24125E-01   -0.10239E-02 22671   0.361E+00    0.159E+01
DAV:  33    -0.203723314134E+03    0.78489E-01   -0.27970E-02 18492   0.111E+01    0.230E+01
DAV:  34    -0.203781484345E+03   -0.58170E-01   -0.92877E-03 18924   0.695E+00    0.174E+01
DAV:  35    -0.203783889438E+03   -0.24051E-02   -0.11684E-02 18852   0.111E+01    0.179E+01
DAV:  36    -0.203786250895E+03   -0.23615E-02   -0.96492E-03 22551   0.443E+00    0.179E+01
DAV:  37    -0.203805194857E+03   -0.18944E-01   -0.98456E-03 22704   0.273E+00    0.157E+01
DAV:  38    -0.203797468714E+03    0.77261E-02   -0.14190E-03 21867   0.167E+00    0.173E+01
DAV:  39    -0.203809767445E+03   -0.12299E-01   -0.24417E-03 21219   0.147E+00    0.162E+01
DAV:  40    -0.203845035622E+03   -0.35268E-01   -0.21271E-02 18870   0.675E+00    0.957E+00
DAV:  41    -0.203856465473E+03   -0.11430E-01   -0.14156E-02 20103   0.648E+00    0.580E+00
DAV:  42    -0.203859642907E+03   -0.31774E-02   -0.40607E-03 20427   0.501E+00    0.377E+00
DAV:  43    -0.203860536613E+03   -0.89371E-03   -0.41503E-03 22929   0.169E+00    0.248E+00
DAV:  44    -0.203860822889E+03   -0.28628E-03   -0.12581E-03 22614   0.787E-01    0.214E+00
DAV:  45    -0.203860867036E+03   -0.44146E-04   -0.65985E-04 18888   0.122E+00    0.231E+00
DAV:  46    -0.203861089769E+03   -0.22273E-03   -0.77318E-04 17736   0.105E+00    0.186E+00
DAV:  47    -0.203861349589E+03   -0.25982E-03   -0.19866E-04 20535   0.680E-01    0.159E+00
DAV:  48    -0.203860966756E+03    0.38283E-03   -0.14578E-03 16629   0.279E+00    0.249E+00
DAV:  49    -0.203861826363E+03   -0.85961E-03   -0.74190E-04 20148   0.133E+00    0.181E+00
DAV:  50    -0.203862028321E+03   -0.20196E-03   -0.22207E-04 20040   0.575E-01    0.168E+00
DAV:  51    -0.203862398622E+03   -0.37030E-03   -0.14440E-04 17043   0.652E-01    0.127E+00
DAV:  52    -0.203862824429E+03   -0.42581E-03   -0.40172E-04 16602   0.816E-01    0.812E-01
DAV:  53    -0.203863242026E+03   -0.41760E-03   -0.13530E-04 13605   0.852E-01    0.687E-01
DAV:  54    -0.203863618425E+03   -0.37640E-03   -0.13618E-04 12876   0.942E-01    0.522E-01
DAV:  55    -0.203863994166E+03   -0.37574E-03   -0.15210E-04 15729   0.834E-01    0.449E-01
DAV:  56    -0.203864129231E+03   -0.13507E-03   -0.10486E-04 16557   0.289E-01    0.470E-01
DAV:  57    -0.203864179153E+03   -0.49922E-04   -0.29869E-05 12732   0.264E-01    0.486E-01
DAV:  58    -0.203864230740E+03   -0.51587E-04   -0.88439E-06  8196   0.226E-01    0.511E-01
DAV:  59    -0.203864336213E+03   -0.10547E-03   -0.11658E-05  7647   0.220E-01    0.539E-01
DAV:  60    -0.203864192957E+03    0.14326E-03   -0.27068E-05  9834   0.313E-01    0.686E-01
DAV:  61    -0.203864482306E+03   -0.28935E-03   -0.65701E-05  8574   0.548E-01    0.509E-01
DAV:  62    -0.203865031339E+03   -0.54903E-03   -0.24429E-04 12858   0.114E+00    0.273E-01
DAV:  63    -0.203865463042E+03   -0.43170E-03   -0.16197E-04 13290   0.924E-01    0.239E-01
DAV:  64    -0.203865638858E+03   -0.17582E-03   -0.70633E-05 15846   0.372E-01    0.230E-01
DAV:  65    -0.203865638881E+03   -0.22801E-07   -0.65993E-05 15018   0.383E-02    0.261E-01
DAV:  66    -0.203865610685E+03    0.28196E-04   -0.35321E-06  6702   0.802E-02    0.267E-01
DAV:  67    -0.203865458535E+03    0.15215E-03   -0.13236E-05  7710   0.346E-01    0.281E-01
DAV:  68    -0.203865502679E+03   -0.44144E-04   -0.17317E-06  6369   0.776E-02    0.281E-01
DAV:  69    -0.203865977592E+03   -0.47491E-03   -0.10604E-04 12057   0.941E-01    0.357E-01
DAV:  70    -0.203866129574E+03   -0.15198E-03   -0.15588E-05  9222   0.354E-01    0.398E-01
DAV:  71    -0.203866132491E+03   -0.29175E-05   -0.97915E-06  8592   0.369E-02
   1 F= -.20386613E+03 E0= -.20386613E+03  d E =-.403359E-12  mag=     1.0000

S30, as DFT relaxed it:
P1; a 4.858, b 6.216, c 8.939, α 95.8, β 104.0, γ 108.4
Yb 0.246 0.390 0.438
V 0.125 0.705 0.815
P 0.953 0.828 0.541
Se 0.778 0.582 0.093
Se 0.660 0.244 0.767
N 0.550 0.148 0.278
O 0.627 0.302 0.960
O 0.648 0.031 0.204
O 0.972 0.913 0.719
O 0.012 0.739 0.994
O 0.557 0.448 0.687
O 0.632 0.706 0.439
O 0.047 0.389 0.806
O 0.698 0.256 0.420
O 0.139 0.028 0.485
O 0.119 0.652 0.583
O 0.019 0.529 0.233
O 0.479 0.820 0.883
O 0.308 0.184 0.220
Yb has 8 O at 2.24–2.62 Å; V has 5 O at 1.57–2.06 Å, not counting any longer bonds; P has 4 O at 1.50–1.59 Å; Se has 3 O at 1.64–1.83 Å; N has 3 O at 1.21–1.29 Å.

The relaxation of S30 on the coarser k-mesh, printed by the script:
step   energy/eV  volume/Å³  force/(eV/Å)  pressure/GPa  cycles
   1  -203.83688    241.648        0.8467         1.006     115
   2  -203.81499    236.844        0.8329         2.619      37
   3  -203.84804     243.38        0.2176        -0.099       5
   4  -203.85653    241.861         0.258        -0.321      35
   5  -203.85877    240.425         0.156         0.336      34
   6  -203.86248    241.243        0.1795         0.893      31
   7  -203.86751    242.834        0.0641        -0.043      33
   8  -203.86815    241.881        0.0317         0.051     111
   9  -203.86799    241.881        0.0303          0.03      49
  10  -203.85686    246.747        0.0768        -0.672      31
  11  -203.86904    242.424        0.0307         0.023      37
  12  -203.86899     243.26        0.0254         0.315      22
  13  -203.82002    249.876        0.5222         -1.48      35
  14  -203.86646    244.344        0.1096         0.294      35
  15  -203.86379    245.382        0.1265        -0.373      24
  16  -203.86701    244.536        0.0297        -0.282      16
  17   -203.8668    244.189        0.0595        -0.367      31
  18  -203.86836    244.004        0.0217        -0.133      18
  19  -203.86845    243.882        0.0122        -0.247      37
  20  -203.86778    243.109        0.0335         0.203      24
  21  -203.86876    243.723        0.0163        -0.115      36

VASP's OSZICAR for S30, on the final 5×4×3 k-mesh:
DAV:  92    -0.203869637495E+03    0.45457E-02   -0.76847E-03 21111   0.386E+00    0.309E+00
DAV:  93    -0.203869593726E+03    0.43769E-04   -0.24199E-03 20994   0.137E+00    0.347E+00
DAV:  94    -0.203869218226E+03    0.37550E-03   -0.25816E-03 22974   0.136E+00    0.316E+00
DAV:  95    -0.203870315782E+03   -0.10976E-02   -0.17556E-02 19905   0.574E+00    0.313E+00
DAV:  96    -0.203870433044E+03   -0.11726E-03   -0.46360E-03 20931   0.130E+00    0.342E+00
DAV:  97    -0.203869266632E+03    0.11664E-02   -0.20827E-03 20823   0.284E+00    0.338E+00
DAV:  98    -0.203867560694E+03    0.17059E-02   -0.38079E-03 20931   0.244E+00    0.336E+00
DAV:  99    -0.203866511492E+03    0.10492E-02   -0.28968E-03 21525   0.175E+00    0.346E+00
DAV: 100    -0.203866280111E+03    0.23138E-03   -0.21308E-03 21552   0.192E+00    0.349E+00
DAV: 101    -0.203866332607E+03   -0.52496E-04   -0.12336E-03 22452   0.924E-01    0.330E+00
DAV: 102    -0.203866951608E+03   -0.61900E-03   -0.18582E-03 18870   0.239E+00    0.317E+00
DAV: 103    -0.203867065698E+03   -0.11409E-03   -0.37255E-04 19950   0.166E-01    0.319E+00
DAV: 104    -0.203867078728E+03   -0.13029E-04   -0.42704E-05 14532   0.423E-02    0.321E+00
DAV: 105    -0.203867189992E+03   -0.11126E-03   -0.39545E-05  9780   0.327E-01    0.325E+00
DAV: 106    -0.203867112622E+03    0.77369E-04   -0.11319E-04  9852   0.388E-01    0.316E+00
DAV: 107    -0.203867684645E+03   -0.57202E-03   -0.48866E-03 18468   0.321E+00    0.324E+00
DAV: 108    -0.203867752150E+03   -0.67505E-04   -0.47879E-04 18573   0.134E-01    0.333E+00
DAV: 109    -0.203867771681E+03   -0.19531E-04   -0.20601E-05 10554   0.103E-01    0.338E+00
DAV: 110    -0.203867790099E+03   -0.18419E-04   -0.72590E-06  8601   0.625E-02    0.339E+00
DAV: 111    -0.203867722204E+03    0.67895E-04   -0.37697E-04 19446   0.102E+00    0.347E+00
DAV: 112    -0.203867453688E+03    0.26852E-03   -0.20505E-03 22344   0.146E+00    0.384E+00
DAV: 113    -0.203867497903E+03   -0.44216E-04   -0.53738E-04 21912   0.316E-01    0.375E+00
DAV: 114    -0.203867568629E+03   -0.70725E-04   -0.16810E-04 21498   0.327E-01    0.382E+00
DAV: 115    -0.203867595392E+03   -0.26764E-04   -0.20383E-05  9843   0.195E-01    0.380E+00
DAV: 116    -0.203867148110E+03    0.44728E-03   -0.14489E-03 17925   0.276E+00    0.388E+00
DAV: 117    -0.203865824323E+03    0.13238E-02   -0.37427E-03 19068   0.385E+00    0.370E+00
DAV: 118    -0.203866140788E+03   -0.31647E-03   -0.81922E-04 22479   0.741E-01    0.391E+00
DAV: 119    -0.203866506596E+03   -0.36581E-03   -0.65016E-04 21120   0.128E+00    0.390E+00
DAV: 120    -0.203866917901E+03   -0.41131E-03   -0.58574E-04 22101   0.899E-01    0.386E+00
DAV: 121    -0.203867195440E+03   -0.27754E-03   -0.23898E-04 21021   0.561E-01    0.387E+00
DAV: 122    -0.203867399566E+03   -0.20413E-03   -0.15492E-03 21579   0.964E-01    0.382E+00
DAV: 123    -0.203866754145E+03    0.64542E-03   -0.30206E-03 20175   0.119E+00    0.402E+00
DAV: 124    -0.203867002508E+03   -0.24836E-03   -0.15265E-04 20895   0.583E-01    0.407E+00
DAV: 125    -0.203867389728E+03   -0.38722E-03   -0.83468E-04 17016   0.151E+00    0.406E+00
DAV: 126    -0.203867404064E+03   -0.14336E-04   -0.83562E-05 16008   0.308E-01    0.398E+00
DAV: 127    -0.203864250541E+03    0.31535E-02   -0.12643E-02 17286   0.579E+00    0.368E+00
DAV: 128    -0.203865199681E+03   -0.94914E-03   -0.12596E-03 21345   0.933E-01    0.381E+00
DAV: 129    -0.203865222868E+03   -0.23187E-04   -0.14499E-04 19878   0.115E-01    0.384E+00
DAV: 130    -0.203865198719E+03    0.24148E-04   -0.11743E-04 18609   0.306E-01    0.413E+00
DAV: 131    -0.203865887540E+03   -0.68882E-03   -0.74225E-04 14343   0.870E-01    0.398E+00
DAV: 132    -0.203865925017E+03   -0.37477E-04   -0.14124E-03 20094   0.156E+00    0.390E+00
DAV: 133    -0.203865622890E+03    0.30213E-03   -0.38880E-03 17754   0.216E+00    0.405E+00
DAV: 134    -0.203866046455E+03   -0.42357E-03   -0.11969E-03 21030   0.161E+00    0.432E+00
DAV: 135    -0.203866183250E+03   -0.13679E-03   -0.16041E-03 20355   0.187E+00    0.456E+00
DAV: 136    -0.203866008133E+03    0.17512E-03   -0.87138E-04 22425   0.934E-01    0.431E+00
DAV: 137    -0.203865385959E+03    0.62217E-03   -0.57754E-04 21318   0.122E+00    0.451E+00
DAV: 138    -0.203865577151E+03   -0.19119E-03   -0.34955E-04 22020   0.284E-01    0.447E+00
DAV: 139    -0.203866043437E+03   -0.46629E-03   -0.55531E-04 17826   0.652E-01    0.459E+00
DAV: 140    -0.203866148987E+03   -0.10555E-03   -0.11862E-04 17196   0.391E-01    0.441E+00
DAV: 141    -0.203866245024E+03   -0.96038E-04   -0.10956E-04 18672   0.322E-01    0.436E+00
DAV: 142    -0.203866805749E+03   -0.56072E-03   -0.90041E-04 20787   0.120E+00    0.427E+00
DAV: 143    -0.203867238875E+03   -0.43313E-03   -0.11615E-03 22164   0.103E+00    0.418E+00
DAV: 144    -0.203867412208E+03   -0.17333E-03   -0.78926E-04 21498   0.874E-01    0.407E+00
DAV: 145    -0.203867650712E+03   -0.23850E-03   -0.10753E-03 21903   0.108E+00    0.412E+00
DAV: 146    -0.203867918104E+03   -0.26739E-03   -0.87052E-04 21957   0.119E+00    0.420E+00
DAV: 147    -0.203867316501E+03    0.60160E-03   -0.30725E-03 20229   0.214E+00    0.365E+00
DAV: 148    -0.203867534692E+03   -0.21819E-03   -0.87425E-04 21975   0.985E-01    0.360E+00
DAV: 149    -0.203867539992E+03   -0.52996E-05   -0.19272E-04 18510   0.806E-02    0.360E+00
DAV: 150    -0.203867543995E+03   -0.40037E-05   -0.57057E-06  8151   0.670E-02
   1 F= -.20386754E+03 E0= -.20386754E+03  d E =-.400377E-38  mag=     0.9986

S46, as DFT relaxed it:
P1; a 4.622, b 7.199, c 7.821, α 67.6, β 84.2, γ 77.4
Yb 0.888 0.425 0.289
V 0.388 0.093 0.686
P 0.777 0.342 0.760
Se 0.974 0.723 0.824
Se 0.489 0.126 0.148
N 0.215 0.667 0.383
O 0.340 0.755 0.448
O 0.663 0.531 0.802
O 0.754 0.931 0.670
O 0.762 0.171 0.240
O 0.239 0.155 0.488
O 0.941 0.664 0.411
O 0.659 0.331 0.587
O 0.118 0.296 0.756
O 0.349 0.567 0.283
O 0.820 0.701 0.029
O 0.234 0.899 0.837
O 0.659 0.149 0.912
O 0.242 0.343 0.093
Yb has 8 O at 2.21–2.55 Å; V has 4 O at 1.62–1.91 Å; P has 4 O at 1.50–1.61 Å; Se has 3 O at 1.65–1.96 Å; N has 3 O at 1.21–1.29 Å.

The relaxation of S46 on the coarser k-mesh, printed by the script:
step   energy/eV  volume/Å³  force/(eV/Å)  pressure/GPa  cycles
   1  -203.74888    240.399        0.9024         0.987      57
   2  -203.75694     235.62        0.9042         1.911      34
   3  -203.80973    236.331         0.456         0.517      50
   4  -203.81924    237.431        0.3383        -0.214      29
   5  -203.82731     237.02         0.229        -0.235      30
   6  -203.82289    236.096        0.2905         0.193      27
   7  -203.84009    235.684        0.1255         0.152      30
   8  -203.83561    235.621        0.2842        -0.039      32
   9   -203.8428    235.287        0.1086          0.15      30
  10  -203.84277    235.095         0.079        -0.073      24
  11  -203.84596    234.929        0.0763        -0.018      28
  12   -203.8456    234.929        0.0747         0.004      65
  13  -203.83325    239.657        0.1722        -0.862      25
  14  -203.84611     234.69        0.0426         0.618      28
  15   -203.8387    236.892        0.0744        -0.215     139
  16  -203.84697    235.568        0.0501        -0.097      31
  17  -203.84746    235.426        0.0303         -0.15      20
  18  -203.84842    234.746        0.0855         -0.13      24
  19  -203.84272    233.261        0.3075         0.142      28
  20  -203.84929    234.249         0.044        -0.064      24
  21  -203.85003    234.449        0.0267        -0.085      26
  22  -203.85037     234.36        0.0317         0.122      25
  23  -203.84723     234.65        0.1082         0.002      32
  24    -203.851    234.513        0.0799         0.412      17
  25  -203.81087    237.505        0.2515        -1.153      37
  26  -203.84985    234.893        0.0477         0.382      38
  27  -203.84443    236.327        0.1184        -0.408      22
  28  -203.84736    235.867        0.0594        -0.452      29
  29  -203.84938    235.299        0.0187        -0.326      22
  30  -203.84976    235.129        0.0157        -0.273      24
  31  -203.85035    234.759        0.0152        -0.012      20

VASP's OSZICAR for S46, on the final 5×4×3 k-mesh:
DAV:  80    -0.203988689570E+03   -0.14191E-01   -0.28658E-03 21975   0.114E+00    0.204E+01
DAV:  81    -0.204009777348E+03   -0.21088E-01   -0.66933E-03 21516   0.343E+00    0.200E+01
DAV:  82    -0.203756040706E+03    0.25374E+00   -0.46923E-01 22263   0.200E+01    0.194E+01
DAV:  83    -0.203757284444E+03   -0.12437E-02   -0.10368E-01 20760   0.739E+00    0.183E+01
DAV:  84    -0.203753667480E+03    0.36170E-02   -0.81647E-02 21498   0.898E+00    0.175E+01
DAV:  85    -0.203826135793E+03   -0.72468E-01   -0.11832E-01 21273   0.148E+01    0.212E+01
DAV:  86    -0.203854025262E+03   -0.27889E-01   -0.41626E-02 22200   0.700E+00    0.210E+01
DAV:  87    -0.203903274726E+03   -0.49249E-01   -0.18387E-01 20382   0.282E+01    0.152E+01
DAV:  88    -0.203891175249E+03    0.12099E-01   -0.80693E-02 21507   0.474E+00    0.140E+01
DAV:  89    -0.203888635851E+03    0.25394E-02   -0.17286E-02 22839   0.137E+00    0.140E+01
DAV:  90    -0.203887675675E+03    0.96018E-03   -0.25751E-03 22650   0.231E+00    0.145E+01
DAV:  91    -0.203868446083E+03    0.19230E-01   -0.63244E-02 19473   0.900E+00    0.119E+01
DAV:  92    -0.203875527198E+03   -0.70811E-02   -0.26046E-02 21831   0.898E+00    0.118E+01
DAV:  93    -0.203884909965E+03   -0.93828E-02   -0.16073E-02 22299   0.279E+00    0.122E+01
DAV:  94    -0.203882918560E+03    0.19914E-02   -0.36362E-02 21264   0.617E+00    0.991E+00
DAV:  95    -0.203875988181E+03    0.69304E-02   -0.95235E-03 21741   0.624E+00    0.906E+00
DAV:  96    -0.203865716389E+03    0.10272E-01   -0.12740E-02 22425   0.463E+00    0.868E+00
DAV:  97    -0.203852882108E+03    0.12834E-01   -0.47418E-02 22191   0.685E+00    0.100E+01
DAV:  98    -0.203857248316E+03   -0.43662E-02   -0.23827E-02 20868   0.620E+00    0.946E+00
DAV:  99    -0.203856696343E+03    0.55197E-03   -0.83861E-03 22587   0.365E+00    0.920E+00
DAV: 100    -0.203852724851E+03    0.39715E-02   -0.52539E-03 21660   0.379E+00    0.840E+00
DAV: 101    -0.203851520235E+03    0.12046E-02   -0.10945E-02 22389   0.321E+00    0.830E+00
DAV: 102    -0.203856875551E+03   -0.53553E-02   -0.70445E-02 21948   0.131E+01    0.443E+00
DAV: 103    -0.203864690333E+03   -0.78148E-02   -0.42749E-02 20355   0.275E+00    0.492E+00
DAV: 104    -0.203864526474E+03    0.16386E-03   -0.46854E-03 22758   0.160E+00    0.486E+00
DAV: 105    -0.203864360948E+03    0.16553E-03   -0.18241E-03 21264   0.333E-01    0.470E+00
DAV: 106    -0.203864675407E+03   -0.31446E-03   -0.26811E-04 16989   0.773E-01    0.471E+00
DAV: 107    -0.203862037137E+03    0.26383E-02   -0.71919E-04 19194   0.148E+00    0.463E+00
DAV: 108    -0.203861281362E+03    0.75577E-03   -0.38017E-04 21507   0.434E-01    0.459E+00
DAV: 109    -0.203866040395E+03   -0.47590E-02   -0.13285E-03 20031   0.281E+00    0.460E+00
DAV: 110    -0.203857023048E+03    0.90173E-02   -0.15189E-02 21525   0.418E+00    0.440E+00
DAV: 111    -0.203858071549E+03   -0.10485E-02   -0.68865E-03 20697   0.543E+00    0.430E+00
DAV: 112    -0.203855481755E+03    0.25898E-02   -0.30891E-02 20175   0.637E+00    0.377E+00
DAV: 113    -0.203848285702E+03    0.71961E-02   -0.22291E-02 20634   0.432E+00    0.363E+00
DAV: 114    -0.203846276555E+03    0.20091E-02   -0.73492E-03 22560   0.262E+00    0.355E+00
DAV: 115    -0.203847174133E+03   -0.89758E-03   -0.64721E-03 20859   0.481E+00    0.336E+00
DAV: 116    -0.203849530691E+03   -0.23566E-02   -0.67055E-03 20499   0.477E+00    0.309E+00
DAV: 117    -0.203848802254E+03    0.72844E-03   -0.75744E-03 19806   0.504E+00    0.247E+00
DAV: 118    -0.203848881954E+03   -0.79700E-04   -0.22942E-03 22587   0.154E+00    0.261E+00
DAV: 119    -0.203848404563E+03    0.47739E-03   -0.60329E-04 22344   0.524E-01    0.256E+00
DAV: 120    -0.203848482741E+03   -0.78179E-04   -0.18493E-04 19095   0.466E-01    0.255E+00
DAV: 121    -0.203848130818E+03    0.35192E-03   -0.86726E-05 18825   0.260E-01    0.253E+00
DAV: 122    -0.203846949626E+03    0.11812E-02   -0.15664E-03 18825   0.356E+00    0.236E+00
DAV: 123    -0.203846838221E+03    0.11140E-03   -0.18102E-03 21552   0.219E+00    0.217E+00
DAV: 124    -0.203847710855E+03   -0.87263E-03   -0.11031E-03 20715   0.180E+00    0.229E+00
DAV: 125    -0.203848026088E+03   -0.31523E-03   -0.14549E-03 21930   0.842E-01    0.202E+00
DAV: 126    -0.203849395512E+03   -0.13694E-02   -0.38812E-03 18456   0.267E+00    0.196E+00
DAV: 127    -0.203850208861E+03   -0.81335E-03   -0.57415E-03 19068   0.318E+00    0.177E+00
DAV: 128    -0.203850126963E+03    0.81898E-04   -0.74274E-04 21165   0.535E-01    0.173E+00
DAV: 129    -0.203850100943E+03    0.26021E-04   -0.15393E-04 16791   0.298E-01    0.165E+00
DAV: 130    -0.203849930167E+03    0.17078E-03   -0.12472E-04 14235   0.458E-01    0.161E+00
DAV: 131    -0.203849649156E+03    0.28101E-03   -0.23681E-04 21228   0.555E-01    0.153E+00
DAV: 132    -0.203850057465E+03   -0.40831E-03   -0.69108E-04 20814   0.152E+00    0.136E+00
DAV: 133    -0.203849365677E+03    0.69179E-03   -0.18253E-03 18177   0.232E+00    0.120E+00
DAV: 134    -0.203848258211E+03    0.11075E-02   -0.18466E-03 20166   0.241E+00    0.105E+00
DAV: 135    -0.203848486015E+03   -0.22780E-03   -0.11632E-03 20868   0.237E+00    0.122E+00
DAV: 136    -0.203848421708E+03    0.64307E-04   -0.46090E-04 21741   0.495E-01    0.112E+00
DAV: 137    -0.203848425380E+03   -0.36725E-05   -0.17685E-04 17637   0.634E-01    0.109E+00
DAV: 138    -0.203848423373E+03    0.20078E-05   -0.44683E-05 13965   0.118E-01
   1 F= -.20384842E+03 E0= -.20384842E+03  d E =-.544164E-45  mag=     1.0003
